# Excerpts of the magnetic runs: Mn3VSb3O13 (part 3 of 3)

These runs are our DFT code's, and start from VASP's structure. Unless another functional is named they are based on r²SCAN, with a Hubbard U where the polymorph has one.

The nominal charges in Mn3VSb3O13 are Mn +2, V +5, Sb +5 and O -2.

Occupation-matrix control in r²SCAN+U, polymorph S119, Mn with 5 electrons on two of the cell's three Mn ions, over which the whole cell's energy is shared, while the others start as they last ended: 5 of 5 starts converged (the shell has 1 high-spin filling), and the lowest 5 are listed
start                        above lowest (eV an ion)  gap (eV)  moments (μB)
↑ z2 xz yz x2-y2 xy, ↓ none  0.0000                    1.70      O |m| 0.01 to 0.10 V +0.82 Mn |m| 3.52 to 4.21
↑ xz yz x2-y2 xy, ↓ yz       2.0490                    1.55      V +0.81 Mn |m| 2.51 to 3.50
↑ xz yz x2-y2 xy, ↓ xz       2.0694                    1.53      V +0.81 Mn |m| 2.51 to 3.50
↑ xz yz xy, ↓ xz yz          2.5432                    1.90      V +0.78 Mn |m| 0.84 to 3.50
↑ xz yz xy, ↓ xz xy          2.5490                    1.90      V +0.78 Mn |m| 0.85 to 3.50

U-ramping in r²SCAN+U, polymorph S119
share of U  E (eV)        gap (eV)
0           -41520.52864  0.742
0.1         -41519.75282  0.941
0.2         -41518.99513  1.111
0.4         -41517.52853  1.362
0.6         -41516.11867  1.526
0.8         -41514.75819  1.636
1           -41513.44232  1.707

The routes to the ground state at that U, polymorph S119. Each is named for its start, which the run is free to leave. The fillings tried have the nominal charge's count of electrons, or one within an electron of it. Where none of them beat the state that the search began with, an element's lowest filling is that state's
route                          E (eV)        gap (eV)  moments (μB)
lowest of all                  -41513.44239  1.703     O |m| 0.01 to 0.10 V +0.82 Mn +3.51,+4.21,+4.16
each element's lowest filling  -41513.44239  1.703     O |m| 0.01 to 0.10 V +0.82 Mn +3.51,+4.21,+4.16
Our code's search              -41513.44239  1.703     O |m| 0.01 to 0.10 V +0.82 Mn +3.51,+4.21,+4.16
U-ramping                      -41513.44232  1.707     O |m| 0.01 to 0.10 V +0.82 Mn +3.51,+4.21,+4.16

The state that goes on, after relaxation of the cell and atoms in r²SCAN+U+D4, polymorph S119
state      atoms  volume (Å³ an atom)  space group  E (eV)        gap (eV)  moments (μB)
filling 1  20     12.272               P1           -41515.62638  1.87      O |m| 0.00 to 0.10 V +0.84 Mn +3.51,+4.26,+4.21

The primitive cell to which the supercells and wavevectors below refer, and its spins, polymorph S119
a =  -6.3849   0.2882  -0.1502  (Å; length 6.393)
b =   1.7554   2.6242  -5.8212  (Å; length 6.622)
c =   2.0859  -6.6260  -0.0056  (Å; length 6.947)
element  fractional position   moment (μB)
V        0.9236 0.3764 0.0854  +0.84
Mn       0.6235 0.7415 0.0834  +3.51
Mn       0.1969 0.9355 0.4082  +4.26
Mn       0.0905 0.5481 0.7103  +4.21

Collinear spin orders in r²SCAN+U, polymorph S119: the lowest 14 of 52, each against parallel spins in its own supercell (rows of the matrix on the primitive cell)
supercell    spins         above parallel (meV a primitive cell)  gap (eV)
100/020/001  uuuudddd      -1.543                                 1.88
100/030/001  uuuuuuuudddd  -1.022                                 1.86
100/011/003  uuuuddduuuud  1.974                                  1.90
100/011/002  uuuddddu      2.950                                  1.95
100/010/003  uuuuuuuddddu  3.924                                  1.90
101/011/002  uudddduu      4.404                                  1.95
100/010/002  uuuddddu      5.864                                  1.98
110/020/001  uudddduu      8.672                                  2.02
200/010/001  uudddduu      11.020                                 2.01
200/010/001  uududdud      11.548                                 1.89
101/011/002  uududdud      13.573                                 1.97
100/010/002  uuuudddd      21.191                                 1.93
100/010/001  uuud          23.843                                 1.98
100/010/001  uudu          29.637                                 1.93

The order that is called the lowest from here on, polymorph S119
uuuudddd in 100/020/001


Our DFT code, HSE06, polymorph S119, the lowest order, run in supercell 100/020/001
Crystal: 40 atoms, lattice volume = 490.877 Å³
Magnetization: 0.0000 μB (181.0000 up, 181.0000 down)
Absolute magnetization: 30.5488 μB (∫|ρ↑−ρ↓|, with the PAW one-centre terms)
E sigma→0 (E₀):  -82893.073204 eV

Our DFT code, HSE06, polymorph S119, a rival (uuuu in 100/010/001), run in supercell 100/020/001
Crystal: 40 atoms, lattice volume = 490.877 Å³
Magnetization: 30.0000 μB (196.0000 up, 166.0000 down)
Absolute magnetization: 30.6621 μB (∫|ρ↑−ρ↓|, with the PAW one-centre terms)
E sigma→0 (E₀):  -82893.058440 eV

That rival above the lowest order, polymorph S119. It is the closest among the orders that fit one supercell with the lowest, kept their moments before the hybrid and differ from it in the fitted pairs' alignments. The hybrid's difference is rounded to a hundredth of a meV
functional  meV a primitive cell
r²SCAN+U    1.543
HSE06       7.380
other orders that lie below that rival in r²SCAN+U and weren't run in HSE06: 1, the nearest within 0.522 meV of the lowest

Classical Monte Carlo on the fitted couplings, without anisotropy, polymorph S119. Those that aren't determined keep the damped fit's own values. The order parameter m is the root of the spins' share in their strongest wavevector, and the other columns are the largest cell's. χ is from the net moment's mean square with nothing subtracted, so in a cell with a net moment it grows with the cell
T (K)  m, 384 spins  m, 2048 spins  m, 4000 spins  C (k_B a spin)  χ (μB/T a spin)  net moment / saturation  wavevector
7.12   0.855         0.896          0.855          0.94            2.96             0.046                    0 0.1 0.1
9.46   0.797         0.859          0.808          1.06            2.87             0.051                    0 0.1 0.1
11.7   0.778         0.817          0.798          1.13            3.17             0.060                    0 0.1 0.1
15.5   0.706         0.737          0.726          1.03            4.1              0.077                    0 0.1 0.1
20     0.625         0.630          0.621          1.01            2.25             0.062                    0 0.1 0.1
25.5   0.455         0.377          0.283          1.16            6.68             0.126                    0 0.1 0.1
33.8   0.324         0.196          0.147          1.01            1.93             0.076                    0 0.1 0.1
44.8   0.264         0.139          0.104          0.86            0.473            0.045                    0 0.2 0.1
55.5   0.241         0.122          0.091          0.88            0.255            0.036                    0 0.1 0.1

Peaks in that Monte Carlo, polymorph S119
spins  peak of m's variance (K)  maximum of smoothed C (K)  its height (k_B a spin)
384    24.19                     27.3                       1.21
2048   25.56                     25.5                       1.23
4000   22.78                     27.3                       1.29
peak of m's variance for 8 sets of couplings drawn from the fit's errors, each cooled through half as many temperatures, 384 spins (K): 39.13, 16.02, 38.58, 28.48, 37.2, 39.63, 53.91, 30.16
their standard deviation (K): 10.95
m at the lowest temperature (2 K), from the smallest cell to the largest: 0.950, 0.972, 0.918
the largest cell's strongest wavevector at the 32 temperatures below the peak: 0 0.1 0.1 at 32
its highest m there: 0.918

The lowest order after its own relaxation in r²SCAN+U+D4, polymorph S119. A supercell has its own k-mesh, so this energy doesn't compare with the primitive cell's
state         atoms  volume (Å³ an atom)  space group  E (eV)        gap (eV)  moments (μB)
lowest order  40     12.274               P1           -83031.25645  1.929     O |m| 0.01 to 0.10 V +0.84,-0.84 Mn +3.51,+4.26,+4.21,-3.51,-4.26,-4.21


Our DFT code, the lowest of the runs with spin–orbit coupling, polymorph S119. Fully relativistic potentials give this energy a zero of its own.
  R²SCAN+U gives a shell that isn't half full too little orbital moment, in an f shell by several times, so its orbital and total
  moments here are unreliable
Magnetization: |M| = 0.0000 μB,  M = (-0.0000, +0.0000, -0.0000) μB
E sigma→0 (E₀):  -82952.908644 eV
--- Hubbard shell moments (per corrected site; Tr N in electrons; μ in μ_B) ---
  shell 0 (V): Tr N=3.0129  μ_S=(+0.3699, -0.6647, +0.8566)  μ_L=(-0.0067, +0.0190, -0.0180)  μ=(+0.3632, -0.6457, +0.8386)
  shell 1 (Mn): Tr N=4.9389  μ_S=(+1.3177, -2.3687, +3.0518)  μ_L=(-0.0067, +0.0126, -0.0133)  μ=(+1.3109, -2.3561, +3.0385)
  shell 2 (Mn): Tr N=5.1499  μ_S=(+1.5462, -2.7797, +3.5815)  μ_L=(+0.0001, -0.0000, +0.0001)  μ=(+1.5463, -2.7797, +3.5816)
  shell 3 (Mn): Tr N=5.1609  μ_S=(+1.5409, -2.7701, +3.5692)  μ_L=(-0.0000, -0.0001, +0.0001)  μ=(+1.5409, -2.7702, +3.5693)
  shell 4 (V): Tr N=3.0129  μ_S=(-0.3699, +0.6647, -0.8566)  μ_L=(+0.0067, -0.0190, +0.0180)  μ=(-0.3632, +0.6457, -0.8386)
  (the other shells' lines are left out)



Our DFT code, high-frequency dielectric tensor by linear response in HSE06, polymorph S119, and the hybrid's share of exact exchange
  4.276    0.164   -0.072
  0.164    4.009    0.285
 -0.072    0.285    4.099
3 / trace = 3 / 12.385 = 0.242
Our DFT code warned that the k-mesh looks too coarse for this response.

On the structure relaxed in r2SCAN+EpsX+D4, polymorph S119 (40 atoms, P1, 11.864 Å³ an atom). The gaps are between the points of a coarse k-mesh, and so are upper limits
method and order                E (eV)        gap (eV)  net moment (μB)  moments (μB)
r2SCAN+EpsX+D4, lowest order    -83026.03575  3.8       0.0              V +0.75,-0.75 Mn +3.35,+4.24,+4.18,-3.35,-4.24,-4.18
r2SCAN+EpsX+D4, parallel spins  -83026.02186  3.721     30.0             V +0.76,+0.76 Mn +3.35,+4.24,+4.18,+3.35,+4.24,+4.18
HSE06+D4, lowest order          -82902.64154  2.739     0.0              V +0.74,-0.74 Mn +3.31,+4.20,+4.14,-3.31,-4.20,-4.14

The lowest order's own cell after that relaxation, and its moments over 0.3 μB, polymorph S119
a =   6.3318  -0.2875   0.1492  (Å; length 6.340)
b =  -2.0726   6.5268   0.0110  (Å; length 6.848)
c =   0.7823   1.0826  11.6802  (Å; length 11.756)
element  fractional position   moment (μB)
V        0.7687 0.6037 0.3106  +0.75
Mn       0.2491 0.7853 0.1307  +3.35
Mn       0.7723 0.5605 0.0329  +4.24
Mn       0.6826 0.0641 0.2254  +4.18
V        0.2687 0.1037 0.8106  -0.75
Mn       0.7491 0.2853 0.6307  -3.35
Mn       0.2723 0.0605 0.5329  -4.24
Mn       0.1826 0.5641 0.7254  -4.18

Starting structure, polymorph S65 (state S36), as r²SCAN+rVV10 relaxed it
atoms  volume (Å³ an atom)
40     11.962

Our DFT code, linear response in r²SCAN+U, polymorph S65, in a first state, with U in = Mn 4.0 eV, V 4.0 eV, cell repeated 2×1×1
Crystal: 80 atoms, lattice volume = 956.983 Å³
V (atom 26 and its equivalents): n₀ = 3.1271, χ₀ = -0.3931 eV⁻¹, χ = -0.1315 eV⁻¹, U = 5.058 eV
V (atom 27 and its equivalents): n₀ = 3.1246, χ₀ = -0.3910 eV⁻¹, χ = -0.1314 eV⁻¹, U = 5.049 eV
Mn (atom 28 and its equivalents): n₀ = 4.9540, χ₀ = -0.1799 eV⁻¹, χ = -0.0891 eV⁻¹, U = 5.623 eV
Mn (atom 29 and its equivalents): n₀ = 5.1641, χ₀ = -0.0617 eV⁻¹, χ = -0.0467 eV⁻¹, U = 5.082 eV
Mn (atom 30 and its equivalents): n₀ = 5.1547, χ₀ = -0.0485 eV⁻¹, χ = -0.0401 eV⁻¹, U = 4.269 eV
Mn (atom 31 and its equivalents): n₀ = 4.9501, χ₀ = -0.1770 eV⁻¹, χ = -0.0894 eV⁻¹, U = 5.517 eV
Mn (atom 32 and its equivalents): n₀ = 5.1500, χ₀ = -0.0547 eV⁻¹, χ = -0.0433 eV⁻¹, U = 4.725 eV
Mn (atom 33 and its equivalents): n₀ = 5.1726, χ₀ = -0.0497 eV⁻¹, χ = -0.0412 eV⁻¹, U = 4.144 eV

Our DFT code, linear response in r²SCAN+U, polymorph S65, in the lowest state of the search below, with U in = Mn 4.89 eV, V 5.05 eV, cell repeated 2×1×1
Crystal: 80 atoms, lattice volume = 956.983 Å³
V (atom 26 and its equivalents): n₀ = 3.0903, χ₀ = -0.3823 eV⁻¹, χ = -0.1304 eV⁻¹, U = 5.050 eV
V (atom 27 and its equivalents): n₀ = 3.0878, χ₀ = -0.3802 eV⁻¹, χ = -0.1303 eV⁻¹, U = 5.041 eV
Mn (atom 28 and its equivalents): n₀ = 4.9409, χ₀ = -0.1696 eV⁻¹, χ = -0.0864 eV⁻¹, U = 5.646 eV
Mn (atom 29 and its equivalents): n₀ = 5.1557, χ₀ = -0.0531 eV⁻¹, χ = -0.0422 eV⁻¹, U = 4.766 eV
Mn (atom 30 and its equivalents): n₀ = 5.1464, χ₀ = -0.0426 eV⁻¹, χ = -0.0363 eV⁻¹, U = 4.051 eV
Mn (atom 31 and its equivalents): n₀ = 4.9367, χ₀ = -0.1676 eV⁻¹, χ = -0.0868 eV⁻¹, U = 5.546 eV
Mn (atom 32 and its equivalents): n₀ = 5.1421, χ₀ = -0.0476 eV⁻¹, χ = -0.0391 eV⁻¹, U = 4.507 eV
Mn (atom 33 and its equivalents): n₀ = 5.1632, χ₀ = -0.0439 eV⁻¹, χ = -0.0374 eV⁻¹, U = 3.932 eV

U by element, polymorph S65. The U used comes from the state before the last search, as the mean over that element's sites, and the last column is how far it moves when recalculated in that search's lowest state
element  U used (eV)  from             change (eV)
Mn       4.89         linear response  -0.15
V        5.05         linear response  0.0

Occupation-matrix control in r²SCAN+U, polymorph S65, V with 1 electrons: 5 of 5 starts converged (the shell has 5 high-spin fillings), and the lowest 5 are listed
start            above lowest (eV an ion)  gap (eV)  moments (μB)
↑ xz, ↓ none     0.0000                    1.14      O |m| 0.00 to 0.10 V +0.84,+0.83 Mn |m| 3.53 to 4.17
↑ yz, ↓ none     0.0000                    1.14      O |m| 0.00 to 0.10 V +0.84,+0.83 Mn |m| 3.53 to 4.17
↑ z2, ↓ none     0.0000                    1.14      O |m| 0.00 to 0.10 V +0.84,+0.83 Mn |m| 3.53 to 4.17
↑ x2-y2, ↓ none  0.0000                    1.14      O |m| 0.00 to 0.10 V +0.84,+0.83 Mn |m| 3.53 to 4.17
↑ xy, ↓ none     0.8270                    0.54      V +0.80,+0.80 Mn |m| 3.54 to 4.17

Occupation-matrix control in r²SCAN+U, polymorph S65, Mn with 4 electrons on two of the cell's six Mn ions, over which the whole cell's energy is shared, while the others start as they last ended: 9 of 9 starts converged (the shell has 5 high-spin fillings), and the lowest 9 are listed
start                     above lowest (eV an ion)  gap (eV)  moments (μB)
↑ z2 xz yz xy, ↓ none     0.0000                    1.14      O |m| 0.00 to 0.10 V +0.84,+0.83 Mn |m| 3.53 to 4.17
↑ xz yz x2-y2 xy, ↓ none  0.0000                    1.14      O |m| 0.00 to 0.10 V +0.84,+0.83 Mn |m| 3.53 to 4.17
↑ z2 xz x2-y2 xy, ↓ none  0.0000                    1.14      O |m| 0.00 to 0.10 V +0.84,+0.83 Mn |m| 3.53 to 4.17
↑ z2 yz x2-y2 xy, ↓ none  0.0000                    1.14      O |m| 0.00 to 0.10 V +0.84,+0.83 Mn |m| 3.53 to 4.17
↑ z2 xz yz x2-y2, ↓ none  0.0000                    1.14      O |m| 0.00 to 0.10 V +0.84,+0.83 Mn |m| 3.53 to 4.17
↑ xz yz xy, ↓ xz          1.2085                    2.03      V +0.84,+0.83 Mn |m| 1.75 to 4.17
↑ xz yz xy, ↓ xy          1.8166                    1.62      V +0.84,+0.83 Mn |m| 1.80 to 4.17
↑ xz xy, ↓ xz xy          3.9778                    1.27      V +0.84,+0.83 Mn |m| 0.05 to 4.17
↑ yz xy, ↓ yz xy          4.1642                    1.21      O |m| 0.00 to 0.10 V +0.84,+0.83 Mn |m| 0.07 to 4.17

Occupation-matrix control in r²SCAN+U, polymorph S65, Mn with 5 electrons on four of the cell's six Mn ions, over which the whole cell's energy is shared, while the others start as they last ended: 5 of 5 starts converged (the shell has 1 high-spin filling), and the lowest 5 are listed
start                        above lowest (eV an ion)  gap (eV)  moments (μB)
↑ z2 xz yz x2-y2 xy, ↓ none  0.0000                    1.14      O |m| 0.00 to 0.10 V +0.84,+0.83 Mn |m| 3.53 to 4.17
↑ xz yz x2-y2 xy, ↓ xz       2.0057                    1.16      O |m| 0.00 to 0.11 V +0.79,+0.78 Mn |m| 2.47 to 3.53
↑ xz yz x2-y2 xy, ↓ xy       2.0137                    1.19      O |m| 0.00 to 0.12 V +0.80,+0.78 Mn |m| 2.48 to 3.52
↑ xz yz xy, ↓ xz xy          2.4716                    1.33      O |m| 0.00 to 0.11 V +0.79,+0.78 Mn |m| 0.83 to 3.53
↑ xz yz xy, ↓ xz yz          2.4736                    1.32      O |m| 0.00 to 0.11 V +0.79,+0.79 Mn |m| 0.83 to 3.53

U-ramping in r²SCAN+U, polymorph S65
share of U  E (eV)        gap (eV)
0           -83041.60453  0.368
0.1         -83040.00289  0.508
0.2         -83038.43701  0.646
0.4         -83035.39982  0.862
0.6         -83032.47507  0.991
0.8         -83029.65167  1.081
1           -83026.92227  1.14

The routes to the ground state at that U, polymorph S65. Each is named for its start, which the run is free to leave. The fillings tried have the nominal charge's count of electrons, or one within an electron of it. Where none of them beat the state that the search began with, an element's lowest filling is that state's
route                          E (eV)        gap (eV)  moments (μB)
lowest of all                  -83026.92228  1.137     O |m| 0.00 to 0.10 V +0.84,+0.83 Mn +3.54,+4.09,+4.17,+3.53,+4.16,+4.13
each element's lowest filling  -83026.92228  1.137     O |m| 0.00 to 0.10 V +0.84,+0.83 Mn +3.54,+4.09,+4.17,+3.53,+4.16,+4.13
Our code's search              -83026.92228  1.137     O |m| 0.00 to 0.10 V +0.84,+0.83 Mn +3.54,+4.09,+4.17,+3.53,+4.16,+4.13
U-ramping                      -83026.92227  1.14      O |m| 0.00 to 0.10 V +0.84,+0.83 Mn +3.54,+4.09,+4.17,+3.53,+4.16,+4.13

Unlike fillings after relaxation of the cell and atoms in r²SCAN+U+D4, polymorph S65. The spin orders are calculated on filling 1
state      atoms  volume (Å³ an atom)  space group  E (eV)        gap (eV)  moments (μB)
filling 1  40     12.222               P1           -83031.31906  1.223     O |m| 0.00 to 0.10 V +0.83,+0.82 Mn +3.56,+4.15,+4.22,+3.56,+4.21,+4.18
filling 2  40     12.067               P1           -83028.9609   2.306     O |m| 0.00 to 0.10 V +0.83,+0.83 Mn +1.73,+4.15,+4.22,+1.73,+4.21,+4.18

The same in HSE06+D4, polymorph S65
state      E (eV)        gap (eV)  moments (μB)
filling 1  -82902.96905  2.097     V +0.77,+0.76 Mn +3.40,+4.12,+4.19,+3.41,+4.18,+4.14
filling 2  -82901.25849  2.55      V +0.77,+0.76 Mn +1.72,+4.11,+4.18,+1.72,+4.18,+4.14

The primitive cell to which the supercells and wavevectors below refer, and its spins, polymorph S65
a =   4.7099  -0.0205  -0.0874  (Å; length 4.711)
b =   0.3421  10.3110   0.0015  (Å; length 10.317)
c =   0.0104   2.5332  10.0672  (Å; length 10.381)
element  fractional position   moment (μB)
V        0.2062 0.5455 0.2706  +0.83
V        0.6028 0.5348 0.7742  +0.82
Mn       0.1460 0.0966 0.6779  +3.56
Mn       0.6083 0.3538 0.5936  +4.15
Mn       0.1774 0.7074 0.5303  +4.22
Mn       0.1517 0.0959 0.1717  +3.56
Mn       0.6259 0.3637 0.1151  +4.21
Mn       0.2040 0.7172 0.9991  +4.18

Collinear spin orders in r²SCAN+U, polymorph S65: the lowest 14 of 38, each against parallel spins in its own supercell (rows of the matrix on the primitive cell)
supercell    spins             above parallel (meV a primitive cell)  gap (eV)
100/010/002  dudduddduuuuuuuu  13.819                                 1.36
100/010/002  dddddddduudduuuu  15.218                                 1.31
100/011/002  ddddduuddddddddd  17.203                                 1.29
100/010/002  duddudduuuuuuuuu  17.609                                 1.35
100/010/002  uuuuuuududuuduuu  18.204                                 1.24
100/010/002  dddddddduudduuud  18.674                                 1.31
100/010/001  udddduuu          20.408                                 1.48
100/010/001  uduuduud          37.003                                 1.26
200/010/001  uuduuduudduddddd  46.829                                 1.36
100/010/001  uduudduu          54.327                                 1.40
100/010/001  uuddduud          54.941                                 1.52
100/010/001  uuuudddu          58.991                                 1.46
100/010/001  uuduuuud          64.409                                 1.30
100/010/001  uddduddu          67.542                                 1.26

The order that is called the lowest from here on, polymorph S65
uuuuuuuu in 100/010/001


Our DFT code, HSE06, polymorph S65, the lowest order, run in supercell 100/010/002
Crystal: 80 atoms, lattice volume = 977.761 Å³
Magnetization: 60.0000 μB (392.0000 up, 332.0000 down)
Absolute magnetization: 61.5114 μB (∫|ρ↑−ρ↓|, with the PAW one-centre terms)
E sigma→0 (E₀):  -165787.218120 eV

Our DFT code, HSE06, polymorph S65, a rival (dudduddduuuuuuuu in 100/010/002), run in supercell 100/010/002
Crystal: 80 atoms, lattice volume = 977.761 Å³
Magnetization: 12.0000 μB (368.0000 up, 356.0000 down)
Absolute magnetization: 61.2015 μB (∫|ρ↑−ρ↓|, with the PAW one-centre terms)
E sigma→0 (E₀):  -165787.234191 eV

That rival above the lowest order, polymorph S65. It is the closest among the orders that fit one supercell with the lowest, kept their moments before the hybrid and differ from it in the fitted pairs' alignments. The hybrid's difference is rounded to a hundredth of a meV
functional  meV a primitive cell
r²SCAN+U    13.819
HSE06       -8.040

Classical Monte Carlo on the fitted couplings, without anisotropy, polymorph S65. Those that aren't determined keep the damped fit's own values. The order parameter m is the root of the spins' share in their strongest wavevector, and the other columns are the largest cell's. χ is from the net moment's mean square with nothing subtracted, so in a cell with a net moment it grows with the cell
T (K)  m, 192 spins  m, 1024 spins  m, 3456 spins  C (k_B a spin)  χ (μB/T a spin)  net moment / saturation  wavevector
10.9   0.887         0.872          0.870          1.10            556              0.876                    0 0 0
14.5   0.849         0.831          0.821          0.93            375              0.829                    0 0 0
19.2   0.797         0.770          0.758          1.23            242              0.767                    0 0 0
23.7   0.736         0.686          0.688          1.47            161              0.696                    0 0 0
31.5   0.598         0.515          0.513          1.25            67.6             0.519                    0 0 0
41.8   0.448         0.285          0.179          1.30            3.3              0.120                    0 0 0.167
51.7   0.380         0.220          0.130          1.02            0.717            0.063                    0 0 0.167
68.6   0.346         0.183          0.108          0.64            0.173            0.036                    0 0.167 0
84.8   0.339         0.172          0.100          0.36            0.0996           0.031                    0 0.167 0

Peaks in that Monte Carlo, polymorph S65
spins  peak of m's variance (K)  maximum of smoothed C (K)  its height (k_B a spin)
192    38.42                     36.3                       1.40
1024   31.52                     33.8                       1.44
3456   34.25                     36.3                       1.46
peak of m's variance for 8 sets of couplings drawn from the fit's errors, each cooled through half as many temperatures, 192 spins (K): 42.63, 32.03, 8.41, 34.55, 21.96, 40.83, 48.93, 22.15
their standard deviation (K): 13.29
m at the lowest temperature (2 K), from the smallest cell to the largest: 0.980, 0.978, 0.977
the largest cell's strongest wavevector at the 40 temperatures below the peak: 0 0 0 at 40
its highest m there: 0.977

The lowest order after its own relaxation in r²SCAN+U+D4, polymorph S65
state         atoms  volume (Å³ an atom)  space group  E (eV)        gap (eV)  moments (μB)
lowest order  40     12.222               P1           -83031.31906  1.223     O |m| 0.00 to 0.10 V +0.83,+0.82 Mn +3.56,+4.15,+4.22,+3.56,+4.21,+4.18


Our DFT code, the lowest of the runs with spin–orbit coupling, polymorph S65. Fully relativistic potentials give this energy a zero of its own.
  R²SCAN+U gives a shell that isn't half full too little orbital moment, in an f shell by several times, so its orbital and total
  moments here are unreliable
Magnetization: |M| = 29.9892 μB,  M = (-19.3524, +7.7464, +21.5599) μB
E sigma→0 (E₀):  -82952.955121 eV
--- Hubbard shell moments (per corrected site; Tr N in electrons; μ in μ_B) ---
  shell 0 (V): Tr N=3.0780  μ_S=(-0.7767, +0.3110, +0.8652)  μ_L=(+0.0144, -0.0055, -0.0164)  μ=(-0.7623, +0.3055, +0.8489)
  shell 1 (V): Tr N=3.0763  μ_S=(-0.7689, +0.3078, +0.8566)  μ_L=(+0.0085, -0.0047, -0.0130)  μ=(-0.7604, +0.3031, +0.8436)
  shell 2 (Mn): Tr N=4.9364  μ_S=(-2.6567, +1.0634, +2.9597)  μ_L=(+0.0134, -0.0045, -0.0149)  μ=(-2.6432, +1.0590, +2.9448)
  shell 3 (Mn): Tr N=5.1472  μ_S=(-3.0738, +1.2303, +3.4242)  μ_L=(+0.0000, -0.0000, +0.0001)  μ=(-3.0737, +1.2303, +3.4243)
  shell 4 (Mn): Tr N=5.1374  μ_S=(-3.0898, +1.2368, +3.4422)  μ_L=(-0.0000, +0.0000, +0.0000)  μ=(-3.0898, +1.2368, +3.4422)
  (the other shells' lines are left out)



Our DFT code, high-frequency dielectric tensor by linear response in HSE06, polymorph S65, and the hybrid's share of exact exchange
  3.918   -0.010    0.128
 -0.010    4.301   -0.051
  0.128   -0.051    4.167
3 / trace = 3 / 12.386 = 0.242
Our DFT code warned that the k-mesh looks too coarse for this response.

On the structure relaxed in r2SCAN+EpsX+D4, polymorph S65 (40 atoms, P1, 11.783 Å³ an atom). The gaps are between the points of a coarse k-mesh, and so are upper limits
method and order              E (eV)        gap (eV)  net moment (μB)  moments (μB)
r2SCAN+EpsX+D4, lowest order  -83026.82576  3.416     30.0             V +0.76,+0.75 Mn +3.36,+4.13,+4.19,+3.37,+4.19,+4.14
HSE06+D4, lowest order        -82903.27544  2.373     30.0             V +0.75,+0.74 Mn +3.32,+4.09,+4.15,+3.33,+4.15,+4.10

The lowest order's own cell after that relaxation, and its moments over 0.3 μB, polymorph S65
a =   4.6509  -0.0264  -0.0977  (Å; length 4.652)
b =   0.3245  10.1884   0.0015  (Å; length 10.194)
c =  -0.0173   2.5040   9.9471  (Å; length 10.257)
element  fractional position   moment (μB)
V        0.2070 0.5465 0.2699  +0.76
V        0.6015 0.5343 0.7739  +0.75
Mn       0.1463 0.0980 0.6774  +3.36
Mn       0.6102 0.3528 0.5947  +4.13
Mn       0.1751 0.7063 0.5302  +4.19
Mn       0.1522 0.0972 0.1717  +3.37
Mn       0.6281 0.3628 0.1154  +4.19
Mn       0.2038 0.7153 0.9988  +4.14
